# A pull to the peak of the stress for S41: Zr5Se4Xe12N24Cl12

Its self-consistent runs, the preliminary ones and those for corrections included. Energies and band edges depend on the cutoff and k-points, and different programs and functionals share no zero. A gap that is reported also takes in k-points off these meshes
| Program | Functional | Cutoff (eV) | Cell | Å³/atom | k-points | Energy (eV) | Band edges on its mesh (eV) | Pressure (GPa) | Largest force (eV/Å) |
| --- | --- | --- | --- | --- | --- | --- | --- | --- | --- |
| Our DFT code | r2scan+rvv10 | 500 | Zr5N24Xe12Se4Cl12 | 31.596 | 6 | −130077.03148 | 0.2071 2.3525 | −0.000 | 0.0001 |
| Our DFT code | r2scan+rvv10 | 500 | Zr5N24Xe12Se4Cl12 | 31.596 | 18 | −130077.03151 | 0.2247 2.3520 | −0.000 | 0.0002 |
| Our DFT code | r2scan+rvv10 | 500 | Zr5N24Xe12Se4Cl12 | 31.734 | 7 | −130077.02419 | 0.1847 2.3646 | −0.048 | 0.0008 |
| Our DFT code | r2scan+rvv10 | 500 | Zr5N24Xe12Se4Cl12 | 32.052 | 7 | −130077.01801 | 0.1061 2.2876 | −0.101 | 0.0004 |
| Our DFT code | r2scan+rvv10 | 500 | Zr5N24Xe12Se4Cl12 | 32.052 | 7 | −130077.02019 | 0.1047 2.2887 | −0.092 | 0.0004 |
| Our DFT code | r2scan+rvv10 | 500 | Zr5N24Xe12Se4Cl12 | 31.732 | 7 | −130077.02038 | 0.1844 2.3638 | −0.052 | 0.0002 |
| Our DFT code | r2scan+rvv10 | 500 | Zr5N24Xe12Se4Cl12 | 31.732 | 7 | −130077.02136 | 0.1800 2.3648 | −0.052 | 0.0005 |
| Our DFT code | r2scan+rvv10 | 500 | Zr5N24Xe12Se4Cl12 | 31.732 | 7 | −130077.01902 | 0.1858 2.3648 | −0.054 | 0.0003 |
| Our DFT code | r2scan+rvv10 | 500 | Zr5N24Xe12Se4Cl12 | 31.692 | 7 | −130077.02502 | 0.1980 2.3752 | −0.037 | 0.0002 |
| Our DFT code | r2scan+rvv10 | 500 | Zr5N24Xe12Se4Cl12 | 31.949 | 7 | −130076.93157 | 0.1783 2.3747 | −0.133 | 0.0005 |
| Our DFT code | r2scan+rvv10 | 500 | Zr5N24Xe12Se4Cl12 | 32.050 | 7 | −130076.93278 | 0.1531 2.3490 | −0.154 | 0.0004 |
| Our DFT code | r2scan+rvv10 | 500 | Zr5N24Xe12Se4Cl12 | 32.031 | 7 | −130076.93304 | 0.1576 2.3535 | −0.151 | 0.0003 |
| Our DFT code | r2scan+rvv10 | 500 | Zr5N24Xe12Se4Cl12 | 32.020 | 7 | −130076.93309 | 0.1603 2.3562 | −0.149 | 0.0003 |
| Our DFT code | r2scan+rvv10 | 500 | Zr5N24Xe12Se4Cl12 | 31.973 | 7 | −130076.93628 | 0.1678 2.3666 | −0.144 | 0.0002 |
| Our DFT code | r2scan+rvv10 | 500 | Zr5N24Xe12Se4Cl12 | 31.821 | 7 | −130076.93146 | 0.2035 2.4047 | −0.121 | 0.0004 |
| Our DFT code | r2scan+rvv10 | 500 | Zr5N24Xe12Se4Cl12 | 31.967 | 7 | −130076.93717 | 0.1688 2.3682 | −0.144 | 0.0008 |
| Our DFT code | r2scan+rvv10 | 500 | Zr5N24Xe12Se4Cl12 | 31.962 | 7 | −130076.93731 | 0.1702 2.3694 | −0.144 | 0.0007 |
| Our DFT code | r2scan+rvv10 | 500 | Zr5N24Xe12Se4Cl12 | 32.114 | 7 | −130076.61106 | 0.1897 2.4059 | −0.224 | 0.0007 |
| Our DFT code | r2scan+rvv10 | 500 | Zr5N24Xe12Se4Cl12 | 32.349 | 7 | −130076.64943 | 0.1296 2.3461 | −0.269 | 0.0001 |
| Our DFT code | r2scan+rvv10 | 500 | Zr5N24Xe12Se4Cl12 | 32.365 | 7 | −130076.65625 | 0.1307 2.3413 | −0.277 | 0.0007 |
| Our DFT code | r2scan+rvv10 | 500 | Zr5N24Xe12Se4Cl12 | 32.392 | 7 | −130076.65605 | 0.1238 2.3351 | −0.280 | 0.0010 |
| Our DFT code | r2scan+rvv10 | 500 | Zr5N24Xe12Se4Cl12 | 32.433 | 7 | −130076.65607 | 0.1136 2.3257 | −0.286 | 0.0007 |
| Our DFT code | r2scan+rvv10 | 500 | Zr5N24Xe12Se4Cl12 | 32.853 | 7 | −130076.22260 | 0.0876 2.2947 | −0.377 | 0.0004 |
| Our DFT code | r2scan+rvv10 | 500 | Zr5N24Xe12Se4Cl12 | 32.927 | 7 | −130076.22242 | 0.0706 2.2792 | −0.386 | 0.0004 |
| Our DFT code | r2scan+rvv10 | 500 | Zr5N24Xe12Se4Cl12 | 32.932 | 7 | −130076.22252 | 0.0699 2.2783 | −0.388 | 0.0003 |
| Our DFT code | r2scan+rvv10 | 500 | Zr5N24Xe12Se4Cl12 | 33.387 | 7 | −130075.90500 | −0.0917 2.1329 | −0.243 | 0.0005 |
| Our DFT code | r2scan+rvv10 | 500 | Zr5N24Xe12Se4Cl12 | 32.882 | 7 | −130075.96871 | 0.0338 2.2397 | −0.209 | 0.0010 |
| Our DFT code | r2scan+rvv10 | 500 | Zr5N24Xe12Se4Cl12 | 32.539 | 7 | −130075.98154 | 0.1157 2.3056 | −0.164 | 0.0008 |
| Our DFT code | r2scan+rvv10 | 500 | Zr5N24Xe12Se4Cl12 | 32.638 | 7 | −130075.98198 | 0.0921 2.2856 | −0.178 | 0.0006 |
| Our DFT code | r2scan+rvv10 | 500 | Zr5N24Xe12Se4Cl12 | 32.629 | 7 | −130075.98217 | 0.0946 2.2881 | −0.176 | 0.0012 |
| Our DFT code | r2scan+rvv10 | 500 | Zr5N24Xe12Se4Cl12 | 32.688 | 7 | −130076.45425 | 0.0888 2.2989 | −0.347 | 0.0005 |
| Our DFT code | r2scan+rvv10 | 500 | Zr5N24Xe12Se4Cl12 | 33.165 | 7 | −130076.01817 | −0.0549 2.1818 | −0.252 | 0.0007 |
| Our DFT code | r2scan+rvv10 | 500 | Zr5N24Xe12Se4Cl12 | 32.717 | 7 | −130076.07373 | 0.0541 2.2715 | −0.207 | 0.0013 |
| Our DFT code | r2scan+rvv10 | 500 | Zr5N24Xe12Se4Cl12 | 32.219 | 7 | −130076.08056 | 0.1788 2.3755 | −0.132 | 0.0006 |
| Our DFT code | r2scan+rvv10 | 500 | Zr5N24Xe12Se4Cl12 | 32.496 | 7 | −130076.08534 | 0.1088 2.3131 | −0.175 | 0.0004 |
| Our DFT code | r2scan+rvv10 | 500 | Zr5N24Xe12Se4Cl12 | 32.466 | 7 | −130076.08601 | 0.1166 2.3204 | −0.170 | 0.0005 |
| Our DFT code | r2scan+rvv10 | 500 | Zr5N24Xe12Se4Cl12 | 32.811 | 7 | −130076.34143 | 0.0793 2.2882 | −0.370 | 0.0005 |
| Our DFT code | r2scan+rvv10 | 500 | Zr5N24Xe12Se4Cl12 | 33.050 | 7 | −130076.11243 | 0.0618 2.2726 | −0.388 | 0.0004 |
| Our DFT code | r2scan+rvv10 | 500 | Zr5N24Xe12Se4Cl12 | 33.029 | 7 | −130076.11181 | 0.0660 2.2775 | −0.384 | 0.0002 |
